# Tests for magnetic moments: Zn4Cu5Si2

Zn4Cu5Si2 is treated as an alloy, with no charges.

Our DFT code, spin-polarised r²SCAN, polymorph F2 (state F2-1), seeded moments: parallel (some lines and columns)
Crystal: 44 atoms, lattice volume = 558.993 Å³
Starting moments: Σ|m| = 44 μB on 44 of 44 sites
SCF iter   1: F=-190853.901495 eV  dr2=1.32e2  M=4.857 μB ∫|m|=6.902 μB
SCF iter   2: F=-190942.915728 eV  dr2=7.91e0  M=2.397 μB ∫|m|=4.412 μB
SCF iter  12: F=-190949.488494 eV  dr2=4.50e-4  M=0.014 μB ∫|m|=0.030 μB
SCF iter  22: F=-190949.488786 eV  dr2=9.73e-10  M=-0.000 μB ∫|m|=0.000 μB
SCF converged after 22 iterations
Magnetization: -0.0001 μB (302.0000 up, 302.0000 down)
Absolute magnetization: 0.0002 μB (∫|ρ↑−ρ↓|, with the PAW one-centre terms)
E sigma→0 (E₀):  -190949.462797 eV

Our DFT code, spin-polarised r²SCAN, polymorph F2 (state F2-1), seeded moments: opposed 1 (some lines and columns)
Crystal: 44 atoms, lattice volume = 558.993 Å³
Starting moments: Σ|m| = 44 μB on 44 of 44 sites
SCF iter   1: F=-190850.870939 eV  dr2=1.35e2  M=0.459 μB ∫|m|=8.967 μB
SCF iter   2: F=-190942.345301 eV  dr2=7.92e0  M=-0.510 μB ∫|m|=5.426 μB
SCF iter  12: F=-190949.488275 eV  dr2=3.62e-4  M=0.004 μB ∫|m|=0.028 μB
SCF iter  23: F=-190949.488786 eV  dr2=5.70e-10  M=-0.000 μB ∫|m|=0.000 μB
SCF converged after 23 iterations
Magnetization: -0.0000 μB (302.0000 up, 302.0000 down)
Absolute magnetization: 0.0001 μB (∫|ρ↑−ρ↓|, with the PAW one-centre terms)
E sigma→0 (E₀):  -190949.462797 eV

Our DFT code, spin-polarised r²SCAN, polymorph F2 (state F2-1), seeded moments: opposed 2 (some lines and columns)
Crystal: 44 atoms, lattice volume = 558.993 Å³
Starting moments: Σ|m| = 44 μB on 44 of 44 sites
SCF iter   1: F=-190851.090209 eV  dr2=1.35e2  M=-0.526 μB ∫|m|=8.813 μB
SCF iter   2: F=-190942.326766 eV  dr2=7.90e0  M=-0.350 μB ∫|m|=5.339 μB
SCF iter  11: F=-190949.487289 eV  dr2=3.10e-3  M=-0.001 μB ∫|m|=0.140 μB
SCF iter  20: F=-190949.488786 eV  dr2=2.23e-8  M=0.000 μB ∫|m|=0.000 μB
SCF converged after 20 iterations
Magnetization: 0.0000 μB (302.0000 up, 302.0000 down)
Absolute magnetization: 0.0003 μB (∫|ρ↑−ρ↓|, with the PAW one-centre terms)
E sigma→0 (E₀):  -190949.462797 eV

Fixed total moments in r²SCAN, polymorph F2 (state F2-1)
M (μB a cell)  E (eV)         above M = 0 (meV a cell)
1.1            -190949.42448  38.32
2.2            -190949.22277  240.03
4.4            -190948.40763  1055.16
8.8            -190945.45889  4003.91
17.6           -190935.40262  14060.17
